# Thermal expansion and heat capacity: Be6Si2SeCl24, polymorph S10

The nominal charges in Be6Si2SeCl24 are Be +2, Si +4, Se +4 and Cl -1.

The phonons here are calculated in the learned interatomic potential that was used for the structure search.

## Polymorph S10

The structure (P1, 33 atoms) was taken from DFT and relaxed again in the learned potential, since phonons need a structure at rest in the forces that are used. Its volume went from 24.447 to 24.518 Å³ per atom, a change of 0.3%, and the furthest that an atom moved within the cell was 0.081 Å. The conventional cell is then a = 6.133, b = 9.696 and c = 14.119 Å, with α = 76.5°, β = 86.0° and γ = 82.7°.

The force constants come from moving each of the 33 atoms of the primitive cell by ±0.02 Å along three axes, in a supercell of 1881 atoms. On a mesh of 12×8×6 wave vectors, which avoids Γ, the frequencies reach 21.51 THz and average 7.78 THz. As interpolated, the lowest is imaginary, at 0.09i THz, and the 0.00% of the modes that are imaginary or under 0.1 THz are left out of every sum.



The harmonic modes give the following.

| T (K) | Heat capacity at a fixed cell (J/(K mol of atoms)) | Vibrational entropy (J/(K mol of atoms)) |
| --- | --- | --- |
| 50 | 7.60 | 5.90 |
| 100 | 12.75 | 12.90 |
| 150 | 15.98 | 18.73 |
| 200 | 18.25 | 23.65 |
| 250 | 19.87 | 27.91 |
| 300 | 21.02 | 31.64 |
| 350 | 21.85 | 34.94 |
| 400 | 22.46 | 37.90 |
| 450 | 22.91 | 40.58 |
| 500 | 23.25 | 43.01 |
| 600 | 23.73 | 47.29 |
| 700 | 24.03 | 50.97 |
| 800 | 24.23 | 54.20 |
| 900 | 24.38 | 57.06 |
| 1000 | 24.48 | 59.64 |

As a test, six supercells were drawn from the harmonic phonons' own distribution of displacements, with zero-point motion. This is the rms force that the harmonic constants miss in them, as a share of the whole, at the first of 100, 300 and 600 K where it passes 40%. The test's supercell is smaller than the phonons', and has harmonic constants of its own. A large share need not shift an element's mean frequency much.

| T (K) | All atoms of S10 | Be | Si | Cl | Se |
| --- | --- | --- | --- | --- | --- |
| 300 | 40% | 27% | 29% | 46% | 42% |
| 600 | 57% | 38% | 43% | 64% | 54% |

Polymorph S10's thermal expansion couldn't be calculated. To first order, warming to 300 K would strain it by 1.7% in the mean and 2.5% along one direction, and that theory is used only up to 1.7% and 3%. On the 12×8×6 mesh that gives the expansion, which can miss softer modes between its points, its lowest interpolated branch reaches 0.09i THz, and so soft a branch can make the strains from warming far too large. With the force constants interpolated between the supercell's own wave vectors, S10 has imaginary modes down to 0.10i THz, which are left out of any sum that meets them. At q = (−1/28, 1/14, 1/14) in the conventional cell's reciprocal axes, interpolation gives 0.10i THz, and a supercell that holds that wave vector gives 0.15 THz. So that mode is an artefact of the interpolation. In S10 57% of the rms force at 600 K isn't harmonic, so its values at that temperature and above are rough. For Cl in S10 46% of the rms force isn't harmonic at 300 K, so that element's motion is rough from there. No separate long-range electric term is added to the phonons, so the splitting of longitudinal from transverse optical modes is missing at Γ and rough near it. Values above room temperature assume that the phase survives.
